# Thermoelectric transport: K2TlAgHg2Sb6O18, polymorph F1-15

The nominal charges in K2TlAgHg2Sb6O18 are K +1, Tl +1, Ag +1, Hg +1, Sb +5 and O -2.

Seebeck coefficient from the bands alone at 300 K, by net doping, for F1-15 with a gap of 3.26 eV, in μV/K (VASP, r²SCAN without spin–orbit coupling; BoltzTraP2; ± is the largest change with a tenth of the k-points left out)
| State | Carriers | 10¹⁸ per cm³ | 10¹⁹ | 10²⁰ | 10¹⁹, with the rate following the density of states |
| --- | --- | --- | --- | --- | --- |
| F1-15 | holes (too heavy for band transport) | +595 | +397 ± 1 | +201 | +355 |
| F1-15 | electrons | −427 | −235 ± 2 | −79 | −191 |

No power factor or zT
Neither is given for holes and electrons, since their scattering wasn't calculated.
